# A search for the full decomposition for S15: Ca2GaBr3O10

Its self-consistent runs, the preliminary ones and those for corrections included. Energies and band edges depend on the cutoff and k-points, and different programs and functionals share no zero
| Program | Functional | Cutoff (eV) | Cell | Å³/atom | k-points | Energy (eV) | Pressure (GPa) | Largest force (eV/Å) |
| --- | --- | --- | --- | --- | --- | --- | --- | --- |
| VASP | r2scan+rvv10 (spin) | 500 | O8 | 12.975 | 12 | −45.84282 |  | 0.6843 |
| VASP | r2scan+rvv10 (spin) | 600 | O8 | 16.454 | 12 | −46.56325 | 0.070 | 0.0352 |
| VASP | r2scan+rvv10 (spin) | 600 | O8 | 16.393 | 9 | −46.56359 | 0.007 | 0.0042 |
| VASP | r2scan+rvv10 | 500 | O8 | 16.393 | 9 | −40.87265 |  | 0.2181 |
| VASP | r2scan+rvv10 (spin) | 500 | O8 | 16.393 | 9 | −46.54343 |  | 0.1065 |
| VASP | r2scan+rvv10 (spin) | 500 | O8 | 16.393 | 9 | −46.54144 |  | 0.0978 |
| VASP | r2scan+rvv10 (spin) | 500 | O16 | 16.393 | 9 | −93.06973 |  | 0.0946 |
| VASP | r2scan+rvv10 (spin) | 500 | O16 | 16.393 | 10 | −93.08538 |  | 0.0902 |
| VASP | r2scan+rvv10 (spin) | 600 | O8 | 16.393 | 26 | −46.56325 | −0.108 | 0.0045 |
| VASP | r2scan+rvv10 (spin) | 500 | O8 | 12.975 | 24 | −45.84319 |  | 0.6848 |
| VASP | r2scan+rvv10 (spin) | 500 | O8 | 12.975 | 24 | −46.15198 |  | 0.6853 |
| VASP | r2scan+rvv10 (spin) | 500 | O16 | 12.975 | 22 | −92.15458 |  | 0.7489 |
| VASP | r2scan+rvv10 (spin) | 500 | Br2Ca1O1 | 24.312 | 18 | −50.49005 |  | 0.1388 |
| VASP | r2scan+rvv10 | 600 | Br2Ca1O1 | 23.500 | 14 | −50.50792 | −0.035 | 0.0073 |
| VASP | r2scan+rvv10 | 600 | Br2Ca1O1 | 23.500 | 59 | −50.51127 | −0.054 | 0.0078 |
| VASP | r2scan+rvv10 (spin) | 500 | Br2Ca2Ga2O4 | 17.071 | 12 | −119.01819 |  | 0.1090 |
| VASP | r2scan+rvv10 | 600 | Br2Ca2Ga2O4 | 16.791 | 11 | −119.05224 | 0.014 | 0.0177 |
| VASP | r2scan+rvv10 | 600 | Br2Ca2Ga2O4 | 16.791 | 39 | −119.05462 | −0.018 | 0.0177 |
| VASP | r2scan+rvv10 (spin) | 500 | Ca1Br2 | 35.056 | 20 | −44.69833 |  | 0.0141 |
| VASP | r2scan+rvv10 | 600 | Ca1Br2 | 32.363 | 12 | −44.72710 | −0.009 | 0.0013 |
| VASP | r2scan+rvv10 | 600 | Ca1Br2 | 32.318 | 12 | −44.72714 | −0.000 | 0.0004 |
| VASP | r2scan+rvv10 | 600 | Ca1Br2 | 32.318 | 60 | −44.73030 | −0.004 | 0.0032 |
| VASP | r2scan+rvv10 (spin) | 500 | Ca2Br4 | 33.044 | 10 | −89.39726 |  | 0.0088 |
| VASP | r2scan+rvv10 | 600 | Ca2Br4 | 32.119 | 9 | −89.41488 | 0.013 | 0.0070 |
| VASP | r2scan+rvv10 | 600 | Ca2Br4 | 32.119 | 30 | −89.42229 | 0.006 | 0.0086 |
| VASP | r2scan+rvv10 (spin) | 500 | Ca2Ga4 | 21.118 | 8 | −70.80740 |  | 0.0033 |
| VASP | r2scan+rvv10 | 600 | Ca2Ga4 | 20.575 | 10 | −70.92602 | 0.090 | 0.0031 |
| VASP | r2scan+rvv10 | 600 | Ca2Ga4 | 20.575 | 48 | −70.97889 | 0.171 | 0.0243 |
